# A search for the first reaction for Eu: Yb8Sm4Eu15

Its self-consistent runs, the preliminary ones and those for corrections included. Energies and band edges depend on the program, functional, cutoff and k-points. VASP's pressures are less well converged than its energies
| Program | Functional | Cutoff (eV) | Cell | Å³/atom | k-points | Energy (eV) | Pressure (GPa) | Largest force (eV/Å) |
| --- | --- | --- | --- | --- | --- | --- | --- | --- |
| VASP | r2scan+rvv10 (spin) | 500 | Eu2 | 42.290 | 18 | −77.83093 |  | 0.0816 |
| VASP | r2scan+rvv10 (spin) | 600 | Eu2 | 40.811 | 55 | −77.88333 | 0.049 | 0.0013 |
| VASP | r2scan+rvv10 (spin) | 500 | Eu2 | 40.811 | 98 | −77.67028 |  | 0.0051 |
| VASP | r2scan+rvv10 (spin) | 500 | Eu2 | 40.811 | 98 | −77.85205 |  | 0.0019 |
| VASP | r2scan+rvv10 (spin) | 500 | Eu4 | 40.811 | 78 | −155.45088 |  | 0.1411 |
| VASP | r2scan+rvv10 (spin) | 500 | Eu4 | 40.811 | 78 | −155.17650 |  | 0.1297 |
| VASP | r2scan+rvv10 (spin) | 500 | Eu4 | 40.811 | 73 | −155.68359 |  | 0.3041 |
| VASP | r2scan+rvv10 (spin) | 500 | Eu4 | 40.811 | 122 | −155.25104 |  | 0.2563 |
| VASP | r2scan+rvv10 (spin) | 600 | Eu4 | 40.545 | 18 | −155.80140 | −0.014 | 0.0038 |
| VASP | r2scan+rvv10 (spin) | 600 | Eu4 | 40.545 | 195 | −155.79493 | −0.072 | 0.0064 |
| VASP | r2scan+rvv10 (spin) | 500 | Eu4 | 42.185 | 10 | −155.66632 |  | 0.0000 |
| VASP | r2scan+rvv10 (spin) | 600 | Eu4 | 40.761 | 14 | −155.68299 | 0.015 | 0.0000 |
| VASP | r2scan+rvv10 (spin) | 500 | Eu4 | 40.761 | 20 | −155.41809 |  | 0.0000 |
| VASP | r2scan+rvv10 (spin) | 500 | Eu4 | 40.761 | 20 | −155.64191 |  | 0.0000 |
| VASP | r2scan+rvv10 (spin) | 500 | Eu8 | 40.761 | 26 | −310.96323 |  | 0.1400 |
| VASP | r2scan+rvv10 (spin) | 500 | Eu8 | 40.761 | 26 | −310.20944 |  | 0.0912 |
| VASP | r2scan+rvv10 (spin) | 500 | Eu4 | 40.761 | 20 | −155.65681 |  | 0.2921 |
| VASP | r2scan+rvv10 (spin) | 600 | Eu4 | 40.612 | 14 | −155.78002 | −0.144 | 0.0005 |
| VASP | r2scan+rvv10 (spin) | 600 | Eu4 | 40.612 | 72 | −155.76452 | −0.185 | 0.0116 |
